# Thermodynamic integration for LiCl: K2Na5Li19Cu4Ag2Cl32

Its self-consistent runs, the preliminary ones and those for corrections included. Energies and band edges depend on the cutoff and k-points, and different programs and functionals share no zero
| Program | Functional | Cutoff (eV) | Cell | Å³/atom | k-points | Energy (eV) | Pressure (GPa) | Largest force (eV/Å) |
| --- | --- | --- | --- | --- | --- | --- | --- | --- |
| VASP | r2scan+rvv10 | 600 | Li1Cl1 | 16.426 | 20 | −14.04103 | 0.074 | 0.0000 |
| VASP | r2scan+rvv10 | 600 | Li20Cl20 | 18.904 | 3 | −275.45392 | −0.970 | 1.3404 |
| VASP | r2scan+rvv10 | 600 | Li21Cl21 | 20.648 | 6 | −286.42766 | −0.870 | 2.1792 |
| VASP | r2scan+rvv10 | 600 | Li22Cl22 | 19.829 | 6 | −300.52413 | −0.648 | 2.1700 |
| VASP | r2scan+rvv10 | 600 | Li13Cl13 | 17.103 | 8 | −181.40470 | −0.224 | 0.7743 |
| VASP | r2scan+rvv10 | 600 | Li20Cl20 | 21.647 | 3 | −270.87556 | 0.087 | 1.9278 |
| VASP | r2scan+rvv10 | 600 | Li21Cl21 | 18.876 | 6 | −288.68638 | −0.523 | 1.5893 |
| VASP | r2scan+rvv10 | 600 | Li22Cl22 | 26.044 | 6 | −294.13492 | −0.695 | 2.6694 |
| VASP | r2scan+rvv10 | 600 | Li13Cl13 | 20.185 | 8 | −177.91346 | −1.557 | 1.4172 |
| VASP | r2scan+rvv10 | 600 | Li20Cl20 | 18.721 | 3 | −275.72646 | −0.374 | 1.3442 |
| VASP | r2scan+rvv10 | 600 | Li21Cl21 | 19.497 | 6 | −288.94985 | −1.590 | 2.1515 |
| VASP | r2scan+rvv10 | 600 | Li22Cl22 | 17.447 | 6 | −306.59849 | −0.651 | 0.8216 |
| VASP | r2scan+rvv10 | 600 | Li13Cl13 | 19.062 | 8 | −179.08556 | −0.725 | 1.1693 |
| VASP | r2scan+rvv10 | 600 | Li20Cl20 | 27.934 | 3 | −267.13311 | −0.553 | 2.7135 |
